# Core levels in the ground state: HgXe2F6, polymorph S1

The nominal charges in HgXe2F6 are Hg +2, Xe +2 and F -1.

A core electron's binding energy has two parts: the depth of its level in the ground state, and the energy that the other electrons gain as they screen the hole. Only the first is calculated here. The second differs between sites and between crystals, by as much or more, so these aren't the shifts that a spectrum would show. The levels are from r²SCAN, at a cutoff of 500 eV, on the structure that r²SCAN+rVV10 relaxed, and are repeated in LAK, a meta-GGA of another design, for an error bar.

No hole is made. This crystal would need a supercell of 540 atoms, which wasn't run.

Polymorph S1 has the space group Pm and 54 atoms in its cell. Within 0.1 Å S1 has the symmetry Pmn21, so small splittings between sites which that makes alike may be left over from the relaxation.

For reference, XeF2 and HgF2 are relaxed in the same way and put through the same calculation. They made up the lowest mixture of competing phases at 0 K in the learned potential of the structure search. DFT may favour another mixture, so a sample that split could hold other phases, with other spectra.

## HgXe2F6, polymorph S1

Within 0.02 Å its space group is Pm, and its cell of 54 atoms has these vectors in Å, which fix x, y and z: a₁ = (3.9842, 0.0000, -0.0007); a₂ = (0.0000, 4.1876, 0.0000); a₃ = (-0.0213, 0.0000, 58.7003). Each atom's number in VASP's tables for this cell (a supercell has its own), its site and its fractional coordinates are:

```
  1 F1    0.06984 0.50000 0.36142
  2 F2    0.56936 0.00000 0.37002
  3 F3    0.56807 0.00000 0.42159
  4 F4    0.06769 0.50000 0.43019
  5 F5    0.06925 0.50000 0.48177
  6 F6    0.56750 0.00000 0.49036
  7 F7    0.57657 0.00000 0.18088
  8 F8    0.07713 0.50000 0.18945
  9 F9    0.07617 0.50000 0.24106
 10 F10   0.57664 0.00000 0.24965
 11 F11   0.57317 0.00000 0.30125
 12 F12   0.07308 0.50000 0.30983
 13 F13   0.08092 0.50000 0.00033
 14 F14   0.57592 0.00000 0.00859
 15 F15   0.57521 0.00000 0.06048
 16 F16   0.07509 0.50000 0.06908
 17 F17   0.07522 0.50000 0.12068
 18 F18   0.57603 0.00000 0.12925
 19 F19   0.78104 0.00000 0.85089
 20 F20   0.28284 0.50000 0.85150
 21 F21   0.44980 0.50000 0.89738
 22 F22   0.94323 0.00000 0.89648
 23 F23   0.61187 0.00000 0.93962
 24 F24   0.17041 0.50000 0.94700
 25 F25   0.44018 0.50000 0.71455
 26 F26   0.94660 0.00000 0.71362
 27 F27   0.78155 0.00000 0.75950
 28 F28   0.27937 0.50000 0.76013
 29 F29   0.44269 0.50000 0.80564
 30 F30   0.94261 0.00000 0.80537
 31 F31   0.57086 0.00000 0.54192
 32 F32   0.07057 0.50000 0.55055
 33 F33   0.07461 0.50000 0.60239
 34 F34   0.57792 0.00000 0.61067
 35 F35   0.66746 0.00000 0.66406
 36 F36   0.10803 0.50000 0.67138
 37 Xe1   0.06862 0.50000 0.39581
 38 Xe2   0.56871 0.00000 0.45598
 39 Xe3   0.58681 0.00000 0.97431
 40 Xe4   0.57689 0.00000 0.21526
 41 Xe5   0.07515 0.50000 0.27545
 42 Xe6   0.57164 0.00000 0.33563
 43 Xe7   0.07800 0.50000 0.03468
 44 Xe8   0.57577 0.00000 0.09487
 45 Xe9   0.07689 0.50000 0.15507
 46 Xe10  0.06872 0.50000 0.51616
 47 Xe11  0.57452 0.00000 0.57632
 48 Xe12  0.08413 0.50000 0.63669
 49 Hg1   0.36555 0.00000 0.87406
 50 Hg2   0.85839 0.50000 0.91978
 51 Hg3   0.86350 0.50000 0.73694
 52 Hg4   0.36448 0.00000 0.78265
 53 Hg5   0.86524 0.50000 0.82835
 54 Hg6   0.35486 0.00000 0.69121
```

| Site | Atoms in the cell | Neighbours (within 1.2 times either atom's nearest, as they are or scaled by covalent radii, with no atom but hydrogen between; a cation among anions lists only those) |
| --- | --- | --- |
| F1 | 1 | 1 Xe at 2.02 Å |
| F2 | 1 | 1 Xe at 2.02 Å |
| F3 | 1 | 1 Xe at 2.02 Å |
| F4 | 1 | 1 Xe at 2.02 Å |
| F5 | 1 | 1 Xe at 2.02 Å |
| F6 | 1 | 1 Xe at 2.02 Å |
| F7 | 1 | 1 Xe at 2.02 Å |
| F8 | 1 | 1 Xe at 2.02 Å |
| F9 | 1 | 1 Xe at 2.02 Å |
| F10 | 1 | 1 Xe at 2.02 Å |
| F11 | 1 | 1 Xe at 2.02 Å |
| F12 | 1 | 1 Xe at 2.02 Å |
| F13 | 1 | 1 Xe at 2.02 Å |
| F14 | 1 | 1 Xe at 2.01 Å |
| F15 | 1 | 1 Xe at 2.02 Å |
| F16 | 1 | 1 Xe at 2.02 Å |
| F17 | 1 | 1 Xe at 2.02 Å |
| F18 | 1 | 1 Xe at 2.02 Å |
| F19 | 1 | 1 Hg at 2.14 Å; 2 Hg at 2.50 Å |
| F20 | 1 | 1 Hg at 2.15 Å; 2 Hg at 2.50 Å |
| F21 | 1 | 1 Hg at 2.09 Å; 2 Hg at 2.52 Å |
| F22 | 1 | 1 Hg at 2.14 Å; 2 Hg at 2.52 Å |
| F23 | 1 | 1 Xe at 2.04 Å |
| F24 | 1 | 1 Hg at 2.02 Å |
| F25 | 1 | 1 Hg at 2.14 Å; 2 Hg at 2.53 Å |
| F26 | 1 | 1 Hg at 2.09 Å; 2 Hg at 2.52 Å |
| F27 | 1 | 1 Hg at 2.15 Å; 2 Hg at 2.50 Å |
| F28 | 1 | 1 Hg at 2.14 Å; 2 Hg at 2.50 Å |
| F29 | 1 | 1 Hg at 2.15 Å; 2 Hg at 2.51 Å |
| F30 | 1 | 1 Hg at 2.15 Å; 2 Hg at 2.51 Å |
| F31 | 1 | 1 Xe at 2.02 Å |
| F32 | 1 | 1 Xe at 2.02 Å |
| F33 | 1 | 1 Xe at 2.01 Å |
| F34 | 1 | 1 Xe at 2.02 Å |
| F35 | 1 | 1 Hg at 2.02 Å |
| F36 | 1 | 1 Xe at 2.04 Å |
| Xe1 | 1 | 2 F at 2.02 Å |
| Xe2 | 1 | 2 F at 2.02 Å |
| Xe3 | 1 | 2 F at 2.01–2.04 Å |
| Xe4 | 1 | 2 F at 2.02 Å |
| Xe5 | 1 | 2 F at 2.02 Å |
| Xe6 | 1 | 2 F at 2.02 Å |
| Xe7 | 1 | 2 F at 2.02 Å |
| Xe8 | 1 | 2 F at 2.02 Å |
| Xe9 | 1 | 2 F at 2.02 Å |
| Xe10 | 1 | 2 F at 2.02 Å |
| Xe11 | 1 | 2 F at 2.02 Å |
| Xe12 | 1 | 2 F at 2.01–2.04 Å |
| Hg1 | 1 | 2 F at 2.14–2.14 Å; 4 F at 2.50–2.52 Å |
| Hg2 | 1 | 2 F at 2.02–2.09 Å; 2 F at 2.52 Å |
| Hg3 | 1 | 2 F at 2.14–2.14 Å; 4 F at 2.50–2.52 Å |
| Hg4 | 1 | 2 F at 2.15 Å; 4 F at 2.50–2.51 Å |
| Hg5 | 1 | 2 F at 2.15 Å; 4 F at 2.50–2.51 Å |
| Hg6 | 1 | 2 F at 2.02–2.09 Å; 2 F at 2.53 Å |

The ground state in r²SCAN, on a 6×6×1 mesh, where the highest filled level is at -0.6137 and the lowest empty one at 1.1654 eV. Its core levels, by atom, are:

```
       N       E                     dE             d eps       ncg     rms          rms(c)
DAV:   9    -0.742737606542E+03   -0.47743E-05   -0.72982E-06  5624   0.173E-02
   1 F= -.74273761E+03 E0= -.74273761E+03  d E =-.175235E-26

the core state eigenenergies are
   1-  1s   -668.9620
   2-  1s   -668.9616
   3-  1s   -668.9658
   4-  1s   -668.9656
   5-  1s   -668.9680
   6-  1s   -668.9659
   7-  1s   -668.9586
   8-  1s   -668.9575
   9-  1s   -668.9582
  10-  1s   -668.9576
  11-  1s   -668.9623
  12-  1s   -668.9616
  13-  1s   -668.9400
  14-  1s   -669.0518
  15-  1s   -668.9554
  16-  1s   -668.9398
  17-  1s   -668.9544
  18-  1s   -668.9559
  19-  1s   -668.3114
  20-  1s   -668.3112
  21-  1s   -668.4628
  22-  1s   -668.2715
  23-  1s   -669.1599
  24-  1s   -667.6008
  25-  1s   -668.2761
  26-  1s   -668.4722
  27-  1s   -668.3169
  28-  1s   -668.3118
  29-  1s   -668.3178
  30-  1s   -668.3205
  31-  1s   -668.9557
  32-  1s   -668.9693
  33-  1s   -669.0679
  34-  1s   -668.9561
  35-  1s   -667.6143
  36-  1s   -669.1743
  37-  1s -34491.1327  2s  -5393.0090  2p  -4845.3629  3s  -1112.2044  3p   -934.1529
       3d   -670.4039  4s   -203.0634  4p   -146.0912  4d    -62.4114
  38-  1s -34491.1350  2s  -5393.0112  2p  -4845.3652  3s  -1112.2067  3p   -934.1552
       3d   -670.4062  4s   -203.0657  4p   -146.0935  4d    -62.4136
  39-  1s -34491.1231  2s  -5392.9987  2p  -4845.3529  3s  -1112.1901  3p   -934.1386
       3d   -670.3901  4s   -203.0418  4p   -146.0690  4d    -62.3876
  40-  1s -34491.1275  2s  -5393.0037  2p  -4845.3577  3s  -1112.1992  3p   -934.1477
       3d   -670.3987  4s   -203.0582  4p   -146.0860  4d    -62.4061
  41-  1s -34491.1293  2s  -5393.0055  2p  -4845.3594  3s  -1112.2009  3p   -934.1494
       3d   -670.4004  4s   -203.0599  4p   -146.0877  4d    -62.4078
  42-  1s -34491.1311  2s  -5393.0074  2p  -4845.3613  3s  -1112.2028  3p   -934.1513
       3d   -670.4023  4s   -203.0618  4p   -146.0896  4d    -62.4097
  43-  1s -34491.1253  2s  -5393.0015  2p  -4845.3554  3s  -1112.1973  3p   -934.1458
       3d   -670.3967  4s   -203.0568  4p   -146.0846  4d    -62.4049
  44-  1s -34491.1241  2s  -5393.0003  2p  -4845.3543  3s  -1112.1957  3p   -934.1442
       3d   -670.3952  4s   -203.0545  4p   -146.0823  4d    -62.4024
  45-  1s -34491.1262  2s  -5393.0025  2p  -4845.3564  3s  -1112.1979  3p   -934.1464
       3d   -670.3974  4s   -203.0568  4p   -146.0847  4d    -62.4048
  46-  1s -34491.1364  2s  -5393.0126  2p  -4845.3665  3s  -1112.2080  3p   -934.1565
       3d   -670.4075  4s   -203.0669  4p   -146.0947  4d    -62.4148
  47-  1s -34491.1405  2s  -5393.0167  2p  -4845.3707  3s  -1112.2125  3p   -934.1610
       3d   -670.4120  4s   -203.0720  4p   -146.0999  4d    -62.4201
  48-  1s -34491.1418  2s  -5393.0174  2p  -4845.3716  3s  -1112.2087  3p   -934.1572
       3d   -670.4087  4s   -203.0603  4p   -146.0874  4d    -62.4060
  49-  1s -83357.7120  2s -14812.7799  2p -12780.6336  3s  -3531.4377  3p  -2942.7143
       3d  -2325.3242  4s   -784.5940  4p   -590.5288  4d   -360.0490  4f   -104.3401
  50-  1s -83357.7507  2s -14812.8383  2p -12780.6918  3s  -3531.4945  3p  -2942.7711
       3d  -2325.3823  4s   -784.6493  4p   -590.5846  4d   -360.1058  4f   -104.3964
  51-  1s -83357.7171  2s -14812.7849  2p -12780.6386  3s  -3531.4427  3p  -2942.7193
       3d  -2325.3292  4s   -784.5990  4p   -590.5337  4d   -360.0539  4f   -104.3451
  52-  1s -83357.7064  2s -14812.7732  2p -12780.6269  3s  -3531.4311  3p  -2942.7078
       3d  -2325.3176  4s   -784.5878  4p   -590.5225  4d   -360.0426  4f   -104.3339
  53-  1s -83357.7043  2s -14812.7710  2p -12780.6247  3s  -3531.4290  3p  -2942.7056
       3d  -2325.3154  4s   -784.5856  4p   -590.5203  4d   -360.0404  4f   -104.3317
  54-  1s -83357.7618  2s -14812.8494  2p -12780.7030  3s  -3531.5056  3p  -2942.7822
       3d  -2325.3934  4s   -784.6604  4p   -590.5957  4d   -360.1169  4f   -104.4076
```

The ground state in LAK, on a 6×6×1 mesh, where the highest filled level is at -0.5601 and the lowest empty one at 1.2942 eV. Its core levels, by atom, are:

```
       N       E                     dE             d eps       ncg     rms          rms(c)
DAV:  13     0.678796561040E+03    0.21090E-05   -0.14309E-06  5288   0.564E-03
   1 F= 0.67879656E+03 E0= 0.67879656E+03  d E =-.125268E-12

the core state eigenenergies are
   1-  1s   -669.9003
   2-  1s   -669.8998
   3-  1s   -669.9081
   4-  1s   -669.9076
   5-  1s   -669.9065
   6-  1s   -669.9040
   7-  1s   -669.9016
   8-  1s   -669.9009
   9-  1s   -669.8969
  10-  1s   -669.8967
  11-  1s   -669.9054
  12-  1s   -669.9048
  13-  1s   -669.8800
  14-  1s   -669.9944
  15-  1s   -669.8985
  16-  1s   -669.8830
  17-  1s   -669.8938
  18-  1s   -669.8958
  19-  1s   -669.1276
  20-  1s   -669.1252
  21-  1s   -669.2811
  22-  1s   -669.0890
  23-  1s   -670.0665
  24-  1s   -668.4595
  25-  1s   -669.0933
  26-  1s   -669.2897
  27-  1s   -669.1310
  28-  1s   -669.1275
  29-  1s   -669.1307
  30-  1s   -669.1334
  31-  1s   -669.8976
  32-  1s   -669.9113
  33-  1s   -670.0092
  34-  1s   -669.8957
  35-  1s   -668.4729
  36-  1s   -670.0797
  37-  1s -34516.1199  2s  -5407.3316  2p  -4860.8192  3s  -1117.9573  3p   -940.0877
       3d   -677.1271  4s   -206.0261  4p   -148.9440  4d    -64.7741
  38-  1s -34516.1227  2s  -5407.3344  2p  -4860.8220  3s  -1117.9601  3p   -940.0905
       3d   -677.1299  4s   -206.0289  4p   -148.9467  4d    -64.7769
  39-  1s -34516.1079  2s  -5407.3195  2p  -4860.8074  3s  -1117.9419  3p   -940.0723
       3d   -677.1121  4s   -206.0051  4p   -148.9227  4d    -64.7522
  40-  1s -34516.1146  2s  -5407.3263  2p  -4860.8139  3s  -1117.9520  3p   -940.0824
       3d   -677.1218  4s   -206.0208  4p   -148.9387  4d    -64.7688
  41-  1s -34516.1173  2s  -5407.3289  2p  -4860.8165  3s  -1117.9546  3p   -940.0850
       3d   -677.1244  4s   -206.0233  4p   -148.9411  4d    -64.7712
  42-  1s -34516.1193  2s  -5407.3310  2p  -4860.8186  3s  -1117.9566  3p   -940.0870
       3d   -677.1264  4s   -206.0253  4p   -148.9432  4d    -64.7732
  43-  1s -34516.1140  2s  -5407.3256  2p  -4860.8132  3s  -1117.9515  3p   -940.0819
       3d   -677.1213  4s   -206.0206  4p   -148.9384  4d    -64.7685
  44-  1s -34516.1123  2s  -5407.3239  2p  -4860.8115  3s  -1117.9495  3p   -940.0799
       3d   -677.1194  4s   -206.0182  4p   -148.9360  4d    -64.7661
  45-  1s -34516.1140  2s  -5407.3256  2p  -4860.8132  3s  -1117.9513  3p   -940.0817
       3d   -677.1211  4s   -206.0201  4p   -148.9379  4d    -64.7680
  46-  1s -34516.1241  2s  -5407.3357  2p  -4860.8233  3s  -1117.9614  3p   -940.0918
       3d   -677.1312  4s   -206.0300  4p   -148.9479  4d    -64.7779
  47-  1s -34516.1288  2s  -5407.3403  2p  -4860.8279  3s  -1117.9662  3p   -940.0966
       3d   -677.1360  4s   -206.0352  4p   -148.9530  4d    -64.7832
  48-  1s -34516.1255  2s  -5407.3371  2p  -4860.8249  3s  -1117.9594  3p   -940.0898
       3d   -677.1296  4s   -206.0225  4p   -148.9401  4d    -64.7696
  49-  1s -83392.3742  2s -14834.7074  2p -12804.7496  3s  -3541.2747  3p  -2953.1385
       3d  -2337.1115  4s   -789.2304  4p   -595.1007  4d   -364.6822  4f   -108.3815
  50-  1s -83392.4217  2s -14834.7741  2p -12804.8164  3s  -3541.3385  3p  -2953.2022
       3d  -2337.1764  4s   -789.2908  4p   -595.1622  4d   -364.7450  4f   -108.4431
  51-  1s -83392.3792  2s -14834.7123  2p -12804.7546  3s  -3541.2797  3p  -2953.1435
       3d  -2337.1164  4s   -789.2353  4p   -595.1057  4d   -364.6871  4f   -108.3864
  52-  1s -83392.3692  2s -14834.7014  2p -12804.7436  3s  -3541.2690  3p  -2953.1328
       3d  -2337.1057  4s   -789.2251  4p   -595.0954  4d   -364.6768  4f   -108.3762
  53-  1s -83392.3670  2s -14834.6991  2p -12804.7414  3s  -3541.2668  3p  -2953.1306
       3d  -2337.1035  4s   -789.2229  4p   -595.0932  4d   -364.6746  4f   -108.3739
  54-  1s -83392.4321  2s -14834.7845  2p -12804.8268  3s  -3541.3489  3p  -2953.2125
       3d  -2337.1868  4s   -789.3012  4p   -595.1725  4d   -364.7554  4f   -108.4535
```

A level's depth is the highest filled level less its own energy:

| Site | Shell | Depth in r²SCAN (eV) | Depth in LAK (eV) |
| --- | --- | --- | --- |
| F1 | 1s | 668.348 | 669.340 |
| F2 | 1s | 668.348 | 669.340 |
| F3 | 1s | 668.352 | 669.348 |
| F4 | 1s | 668.352 | 669.347 |
| F5 | 1s | 668.354 | 669.346 |
| F6 | 1s | 668.352 | 669.344 |
| F7 | 1s | 668.345 | 669.341 |
| F8 | 1s | 668.344 | 669.341 |
| F9 | 1s | 668.345 | 669.337 |
| F10 | 1s | 668.344 | 669.337 |
| F11 | 1s | 668.349 | 669.345 |
| F12 | 1s | 668.348 | 669.345 |
| F13 | 1s | 668.326 | 669.320 |
| F14 | 1s | 668.438 | 669.434 |
| F15 | 1s | 668.342 | 669.338 |
| F16 | 1s | 668.326 | 669.323 |
| F17 | 1s | 668.341 | 669.334 |
| F18 | 1s | 668.342 | 669.336 |
| F19 | 1s | 667.698 | 668.567 |
| F20 | 1s | 667.697 | 668.565 |
| F21 | 1s | 667.849 | 668.721 |
| F22 | 1s | 667.658 | 668.529 |
| F23 | 1s | 668.546 | 669.506 |
| F24 | 1s | 666.987 | 667.899 |
| F25 | 1s | 667.662 | 668.533 |
| F26 | 1s | 667.859 | 668.730 |
| F27 | 1s | 667.703 | 668.571 |
| F28 | 1s | 667.698 | 668.567 |
| F29 | 1s | 667.704 | 668.571 |
| F30 | 1s | 667.707 | 668.573 |
| F31 | 1s | 668.342 | 669.337 |
| F32 | 1s | 668.356 | 669.351 |
| F33 | 1s | 668.454 | 669.449 |
| F34 | 1s | 668.342 | 669.336 |
| F35 | 1s | 667.001 | 667.913 |
| F36 | 1s | 668.561 | 669.520 |
| Xe1 | 3d | 669.790 | 676.567 |
| Xe2 | 3d | 669.793 | 676.570 |
| Xe3 | 3d | 669.776 | 676.552 |
| Xe4 | 3d | 669.785 | 676.562 |
| Xe5 | 3d | 669.787 | 676.564 |
| Xe6 | 3d | 669.789 | 676.566 |
| Xe7 | 3d | 669.783 | 676.561 |
| Xe8 | 3d | 669.782 | 676.559 |
| Xe9 | 3d | 669.784 | 676.561 |
| Xe10 | 3d | 669.794 | 676.571 |
| Xe11 | 3d | 669.798 | 676.576 |
| Xe12 | 3d | 669.795 | 676.569 |
| Hg1 | 4f | 103.726 | 107.821 |
| Hg2 | 4f | 103.783 | 107.883 |
| Hg3 | 4f | 103.731 | 107.826 |
| Hg4 | 4f | 103.720 | 107.816 |
| Hg5 | 4f | 103.718 | 107.814 |
| Hg6 | 4f | 103.794 | 107.893 |

## XeF2, a competing phase

Within 0.02 Å its space group is I4/mmm, and its cell of 3 atoms has these vectors in Å, which fix x, y and z: a₁ = (-4.1541, 0.0000, 0.0000); a₂ = (0.0000, 4.1541, 0.0000); a₃ = (2.0770, -2.0770, -3.5135). Each atom's number in VASP's tables for this cell (a supercell has its own), its site and its fractional coordinates are:

```
  1 F1    0.28716 0.28716 0.57432
  2 F1    0.71284 0.71284 0.42568
  3 Xe1   0.00000 0.00000 0.00000
```

| Site | Atoms in the cell | Neighbours (within 1.2 times either atom's nearest, as they are or scaled by covalent radii, with no atom but hydrogen between; a cation among anions lists only those) |
| --- | --- | --- |
| F1 | 2 | 1 Xe at 2.02 Å |
| Xe1 | 1 | 2 F at 2.02 Å |

The ground state in r²SCAN, on a 7×7×7 mesh, where the highest filled level is at -1.6013 and the lowest empty one at 1.5117 eV. Its core levels, by atom, are:

```
       N       E                     dE             d eps       ncg     rms          rms(c)
DAV:  10    -0.318146681755E+02   -0.15891E-06   -0.23589E-08   900   0.208E-03
   1 F= -.31814668E+02 E0= -.31814668E+02  d E =-.559715E-28

the core state eigenenergies are
   1-  1s   -669.5673
   2-  1s   -669.5673
   3-  1s -34491.7506  2s  -5393.6261  2p  -4845.9801  3s  -1112.8205  3p   -934.7690
       3d   -671.0201  4s   -203.6777  4p   -146.7052  4d    -63.0248
```

The ground state in LAK, on a 7×7×7 mesh, where the highest filled level is at -1.5254 and the lowest empty one at 1.6839 eV. Its core levels, by atom, are:

```
       N       E                     dE             d eps       ncg     rms          rms(c)
DAV:  10     0.313890425917E+02    0.51453E-06   -0.11762E-07   924   0.920E-03
   1 F= 0.31389043E+02 E0= 0.31389043E+02  d E =-.799210E-19

the core state eigenenergies are
   1-  1s   -670.5221
   2-  1s   -670.5221
   3-  1s -34516.7591  2s  -5407.9696  2p  -4861.4574  3s  -1118.5937  3p   -940.7241
       3d   -677.7637  4s   -206.6597  4p   -149.5772  4d    -65.4065
```

A level's depth is the highest filled level less its own energy:

| Site | Shell | Depth in r²SCAN (eV) | Depth in LAK (eV) |
| --- | --- | --- | --- |
| F1 | 1s | 667.966 | 668.997 |
| Xe1 | 3d | 669.419 | 676.238 |

## HgF2, a competing phase

Within 0.02 Å its space group is Fm-3m, and its cell of 3 atoms has these vectors in Å, which fix x, y and z: a₁ = (0.0000, 2.7607, 2.7607); a₂ = (2.7607, 0.0000, 2.7607); a₃ = (2.7607, 2.7607, 0.0000). Each atom's number in VASP's tables for this cell (a supercell has its own), its site and its fractional coordinates are:

```
  1 F1    0.75000 0.75000 0.75000
  2 F1    0.25000 0.25000 0.25000
  3 Hg1   0.50000 0.50000 0.50000
```

| Site | Atoms in the cell | Neighbours (within 1.2 times either atom's nearest, as they are or scaled by covalent radii, with no atom but hydrogen between; a cation among anions lists only those) |
| --- | --- | --- |
| F1 | 2 | 4 Hg at 2.39 Å; 6 F at 2.76 Å |
| Hg1 | 1 | 8 F at 2.39 Å |

The ground state in r²SCAN, on a 7×7×7 mesh, where the highest filled level is at 0.8899 and the lowest empty one at 2.3668 eV. Its core levels, by atom, are:

```
       N       E                     dE             d eps       ncg     rms          rms(c)
DAV:   9    -0.603159639980E+02    0.70047E-07   -0.34517E-08  1088   0.240E-03
   1 F= -.60315964E+02 E0= -.60315964E+02  d E =-.494883E-15

the core state eigenenergies are
   1-  1s   -666.3890
   2-  1s   -666.3890
   3-  1s -83355.6013  2s -14810.6548  2p -12778.5084  3s  -3529.3178  3p  -2940.5946
       3d  -2323.2029  4s   -782.4816  4p   -588.4165  4d   -357.9365  4f   -102.2290
```

The ground state in LAK, on a 7×7×7 mesh, where the highest filled level is at 0.9608 and the lowest empty one at 2.5788 eV. Its core levels, by atom, are:

```
       N       E                     dE             d eps       ncg     rms          rms(c)
DAV:   9     0.501928190110E+02    0.33124E-07   -0.46640E-08  1232   0.256E-03
   1 F= 0.50192819E+02 E0= 0.50192819E+02  d E =-.855450E-17

the core state eigenenergies are
   1-  1s   -667.1384
   2-  1s   -667.1384
   3-  1s -83390.2065  2s -14832.5271  2p -12802.5690  3s  -3539.1027  3p  -2950.9667
       3d  -2334.9378  4s   -787.0698  4p   -592.9402  4d   -362.5214  4f   -106.2229
```

A level's depth is the highest filled level less its own energy:

| Site | Shell | Depth in r²SCAN (eV) | Depth in LAK (eV) |
| --- | --- | --- | --- |
| F1 | 1s | 667.279 | 668.099 |
| Hg1 | 4f | 103.119 | 107.184 |

## Shifts

A shift is a site's depth less the mean of that element's depths in the reference, weighted by atoms.

| Line | Phase | Site | Atoms | Reference | That shell's level, without the hole (eV) |
| --- | --- | --- | --- | --- | --- |
| F 1s | S1 | F1 | 1 | XeF2 | +0.38 ± 0.04 |
| F 1s | S1 | F2 | 1 | XeF2 | +0.38 ± 0.04 |
| F 1s | S1 | F3 | 1 | XeF2 | +0.39 ± 0.03 |
| F 1s | S1 | F4 | 1 | XeF2 | +0.39 ± 0.04 |
| F 1s | S1 | F5 | 1 | XeF2 | +0.39 ± 0.04 |
| F 1s | S1 | F6 | 1 | XeF2 | +0.39 ± 0.04 |
| F 1s | S1 | F7 | 1 | XeF2 | +0.38 ± 0.03 |
| F 1s | S1 | F8 | 1 | XeF2 | +0.38 ± 0.03 |
| F 1s | S1 | F9 | 1 | XeF2 | +0.38 ± 0.04 |
| F 1s | S1 | F10 | 1 | XeF2 | +0.38 ± 0.04 |
| F 1s | S1 | F11 | 1 | XeF2 | +0.38 ± 0.03 |
| F 1s | S1 | F12 | 1 | XeF2 | +0.38 ± 0.03 |
| F 1s | S1 | F13 | 1 | XeF2 | +0.36 ± 0.04 |
| F 1s | S1 | F14 | 1 | XeF2 | +0.47 ± 0.03 |
| F 1s | S1 | F15 | 1 | XeF2 | +0.38 ± 0.03 |
| F 1s | S1 | F16 | 1 | XeF2 | +0.36 ± 0.03 |
| F 1s | S1 | F17 | 1 | XeF2 | +0.37 ± 0.04 |
| F 1s | S1 | F18 | 1 | XeF2 | +0.38 ± 0.04 |
| F 1s | S1 | F19 | 1 | XeF2 | -0.27 ± 0.16 |
| F 1s | S1 | F20 | 1 | XeF2 | -0.27 ± 0.16 |
| F 1s | S1 | F21 | 1 | XeF2 | -0.12 ± 0.16 |
| F 1s | S1 | F22 | 1 | XeF2 | -0.31 ± 0.16 |
| F 1s | S1 | F23 | 1 | XeF2 | +0.58 ± 0.07 |
| F 1s | S1 | F24 | 1 | XeF2 | -0.98 ± 0.12 |
| F 1s | S1 | F25 | 1 | XeF2 | -0.30 ± 0.16 |
| F 1s | S1 | F26 | 1 | XeF2 | -0.11 ± 0.16 |
| F 1s | S1 | F27 | 1 | XeF2 | -0.26 ± 0.16 |
| F 1s | S1 | F28 | 1 | XeF2 | -0.27 ± 0.16 |
| F 1s | S1 | F29 | 1 | XeF2 | -0.26 ± 0.16 |
| F 1s | S1 | F30 | 1 | XeF2 | -0.26 ± 0.16 |
| F 1s | S1 | F31 | 1 | XeF2 | +0.38 ± 0.04 |
| F 1s | S1 | F32 | 1 | XeF2 | +0.39 ± 0.04 |
| F 1s | S1 | F33 | 1 | XeF2 | +0.49 ± 0.04 |
| F 1s | S1 | F34 | 1 | XeF2 | +0.38 ± 0.04 |
| F 1s | S1 | F35 | 1 | XeF2 | -0.97 ± 0.12 |
| F 1s | S1 | F36 | 1 | XeF2 | +0.59 ± 0.07 |
| F 1s | XeF2 | F1 | 2 | XeF2 | the reference |
| F 1s | HgF2 | F1 | 2 | XeF2 | -0.69 ± 0.21 |
| Xe 3d | S1 | Xe1 | 1 | XeF2 | +0.37 ± 0.04 |
| Xe 3d | S1 | Xe2 | 1 | XeF2 | +0.37 ± 0.04 |
| Xe 3d | S1 | Xe3 | 1 | XeF2 | +0.36 ± 0.04 |
| Xe 3d | S1 | Xe4 | 1 | XeF2 | +0.37 ± 0.04 |
| Xe 3d | S1 | Xe5 | 1 | XeF2 | +0.37 ± 0.04 |
| Xe 3d | S1 | Xe6 | 1 | XeF2 | +0.37 ± 0.04 |
| Xe 3d | S1 | Xe7 | 1 | XeF2 | +0.36 ± 0.04 |
| Xe 3d | S1 | Xe8 | 1 | XeF2 | +0.36 ± 0.04 |
| Xe 3d | S1 | Xe9 | 1 | XeF2 | +0.36 ± 0.04 |
| Xe 3d | S1 | Xe10 | 1 | XeF2 | +0.38 ± 0.04 |
| Xe 3d | S1 | Xe11 | 1 | XeF2 | +0.38 ± 0.04 |
| Xe 3d | S1 | Xe12 | 1 | XeF2 | +0.38 ± 0.05 |
| Xe 3d | XeF2 | Xe1 | 1 | XeF2 | the reference |
| Hg 4f | S1 | Hg1 | 1 | HgF2 | +0.61 ± 0.03 |
| Hg 4f | S1 | Hg2 | 1 | HgF2 | +0.66 ± 0.04 |
| Hg 4f | S1 | Hg3 | 1 | HgF2 | +0.61 ± 0.03 |
| Hg 4f | S1 | Hg4 | 1 | HgF2 | +0.60 ± 0.03 |
| Hg 4f | S1 | Hg5 | 1 | HgF2 | +0.60 ± 0.03 |
| Hg 4f | S1 | Hg6 | 1 | HgF2 | +0.68 ± 0.03 |
| Hg 4f | HgF2 | Hg1 | 1 | HgF2 | the reference |

## Wall times

Each is the whole time from the start to the converged result. Like runs can differ several times over from one machine to another.

```
VASP, r²SCAN, core levels, HgXe2F6 (S1), 54 atoms, 500 eV, 6×6×1 k-points: 30.5 min on 16 virtual CPU cores (AMD EPYC)
VASP, LAK, core levels, HgXe2F6 (S1), 54 atoms, 500 eV, 6×6×1 k-points: 42.6 min on 16 virtual CPU cores (Intel(R) Xeon(R) Processor @ 2.80GHz)
VASP, r²SCAN, core levels, XeF2, 3 atoms, 500 eV, 7×7×7 k-points: 0.37 min on 16 virtual CPU cores (Intel(R) Xeon(R) Processor @ 2.80GHz)
VASP, LAK, core levels, XeF2, 3 atoms, 500 eV, 7×7×7 k-points: 0.42 min on 16 virtual CPU cores (AMD EPYC)
VASP, r²SCAN, core levels, HgF2, 3 atoms, 500 eV, 7×7×7 k-points: 0.52 min on 16 virtual CPU cores (AMD EPYC)
VASP, LAK, core levels, HgF2, 3 atoms, 500 eV, 7×7×7 k-points: 0.52 min on 16 virtual CPU cores (Intel(R) Xeon(R) Processor)
```
